# A pull to the peak of the stress for S1: Yb2Os3S8O24

Its self-consistent runs, the preliminary ones and those for corrections included. Energies and band edges depend on the program, functional, cutoff and k-points. This build of our DFT code has its own zero of energy, so its totals and levels can't be compared with an earlier build's, and its gaps can differ too
| Program | Functional | Cutoff (eV) | Cell | Å³/atom | k-points | Energy (eV) | Pressure (GPa) | Largest force (eV/Å) |
| --- | --- | --- | --- | --- | --- | --- | --- | --- |
| Our DFT code | r2scan+rvv10 (spin) | 500 | Yb2Os3S8O24 | 13.298 | 13 | −246.26483 | 0.431 | 0.1745 |
| Our DFT code | r2scan+rvv10 (spin) | 500 | Yb2Os3S8O24 | 13.342 | 51 | −246.26238 | 0.001 | 0.0064 |
| Our DFT code | r2scan+rvv10 (spin) | 500 | Yb2Os3S8O24 | 13.342 | 106 | −246.25933 | −0.000 | 0.0231 |
| Our DFT code | r2scan+rvv10 (spin) | 500 | Yb2Os3S8O24 | 13.400 | 74 | −246.25304 | −0.195 | 0.0008 |
| Our DFT code | r2scan+rvv10 (spin) | 500 | Yb2Os3S8O24 | 13.534 | 74 | −246.23808 | −0.753 | 0.0011 |
| Our DFT code | r2scan+rvv10 (spin) | 500 | Yb2Os3S8O24 | 13.534 | 74 | −246.23140 | −0.853 | 0.0023 |
| Our DFT code | r2scan+rvv10 (spin) | 500 | Yb2Os3S8O24 | 13.399 | 74 | −246.23198 | −0.101 | 0.0012 |
| Our DFT code | r2scan+rvv10 (spin) | 500 | Yb2Os3S8O24 | 13.399 | 74 | −246.23729 | −0.200 | 0.0021 |
| Our DFT code | r2scan+rvv10 (spin) | 500 | Yb2Os3S8O24 | 13.399 | 74 | −246.23526 | −0.289 | 0.0017 |
| Our DFT code | r2scan+rvv10 (spin) | 500 | Yb2Os3S8O24 | 13.395 | 74 | −246.25513 | −0.162 | 0.0017 |
| Our DFT code | r2scan+rvv10 (spin) | 500 | Yb2Os3S8O24 | 13.546 | 74 | −246.15006 | −0.443 | 0.0008 |
| Our DFT code | r2scan+rvv10 (spin) | 500 | Yb2Os3S8O24 | 13.577 | 74 | −246.15510 | −0.458 | 0.0012 |
| Our DFT code | r2scan+rvv10 (spin) | 500 | Yb2Os3S8O24 | 13.582 | 74 | −246.15527 | −0.469 | 0.0014 |
| Our DFT code | r2scan+rvv10 (spin) | 500 | Yb2Os3S8O24 | 13.810 | 74 | −245.89555 | −0.978 | 0.0004 |
| Our DFT code | r2scan+rvv10 (spin) | 500 | Yb2Os3S8O24 | 13.802 | 74 | −245.90789 | −0.973 | 0.0004 |
| Our DFT code | r2scan+rvv10 (spin) | 500 | Yb2Os3S8O24 | 13.791 | 74 | −245.90908 | −0.927 | 0.0023 |
| Our DFT code | r2scan+rvv10 (spin) | 500 | Yb2Os3S8O24 | 13.969 | 74 | −245.51397 | −1.142 | 0.0010 |
| Our DFT code | r2scan+rvv10 (spin) | 500 | Yb2Os3S8O24 | 13.941 | 74 | −245.60614 | −0.711 | 0.0014 |
| Our DFT code | r2scan+rvv10 (spin) | 500 | Yb2Os3S8O24 | 13.880 | 74 | −245.71334 | −1.962 | 0.0009 |
| Our DFT code | r2scan+rvv10 (spin) | 500 | Yb2Os3S8O24 | 13.650 | 74 | −245.81483 | −1.980 | 0.0009 |
| Our DFT code | r2scan+rvv10 (spin) | 500 | Yb2Os3S8O24 | 13.152 | 74 | −245.88505 | −0.857 | 0.0016 |
| Our DFT code | r2scan+rvv10 (spin) | 500 | Yb2Os3S8O24 | 13.295 | 74 | −245.89045 | −0.970 | 0.0013 |
| Our DFT code | r2scan+rvv10 (spin) | 500 | Yb2Os3S8O24 | 13.215 | 74 | −245.90773 | −0.961 | 0.0012 |
| Our DFT code | r2scan+rvv10 (spin) | 500 | Yb2Os3S8O24 | 13.150 | 74 | −245.90933 | −0.718 | 0.0009 |
| Our DFT code | r2scan+rvv10 (spin) | 500 | Yb2Os3S8O24 | 13.164 | 74 | −245.90987 | −0.788 | 0.0023 |
| Our DFT code | r2scan+rvv10 (spin) | 500 | Yb2Os3S8O24 | 13.163 | 74 | −245.90994 | −0.781 | 0.0027 |
| Our DFT code | r2scan+rvv10 (spin) | 500 | Yb2Os3S8O24 | 13.691 | 74 | −246.05190 | −0.746 | 0.0012 |
| Our DFT code | r2scan+rvv10 (spin) | 500 | Yb2Os3S8O24 | 13.680 | 74 | −246.05229 | −0.703 | 0.0011 |
| Our DFT code | r2scan+rvv10 (spin) | 500 | Yb2Os3S8O24 | 13.507 | 74 | −245.79843 | 0.546 | 0.0006 |
| Our DFT code | r2scan+rvv10 (spin) | 500 | Yb2Os3S8O24 | 13.552 | 74 | −245.88634 | −1.538 | 0.0015 |
| Our DFT code | r2scan+rvv10 (spin) | 500 | Yb2Os3S8O24 | 13.434 | 74 | −245.95205 | −0.818 | 0.0014 |
| Our DFT code | r2scan+rvv10 (spin) | 500 | Yb2Os3S8O24 | 13.230 | 74 | −245.97996 | −0.477 | 0.0011 |
| Our DFT code | r2scan+rvv10 (spin) | 500 | Yb2Os3S8O24 | 13.001 | 74 | −245.98093 | 0.202 | 0.0008 |
| Our DFT code | r2scan+rvv10 (spin) | 500 | Yb2Os3S8O24 | 13.125 | 74 | −245.98780 | −0.217 | 0.0016 |
| Our DFT code | r2scan+rvv10 (spin) | 500 | Yb2Os3S8O24 | 13.110 | 74 | −245.98805 | −0.187 | 0.0008 |
| Our DFT code | r2scan+rvv10 (spin) | 500 | Yb2Os3S8O24 | 13.107 | 74 | −245.98805 | −0.178 | 0.0020 |
| Our DFT code | r2scan+rvv10 (spin) | 500 | Yb2Os3S8O24 | 13.736 | 74 | −245.98393 | −0.895 | 0.0005 |
| Our DFT code | r2scan+rvv10 (spin) | 500 | Yb2Os3S8O24 | 13.721 | 74 | −245.98428 | −0.842 | 0.0013 |
| Our DFT code | r2scan+rvv10 (spin) | 500 | Yb2Os3S8O24 | 13.844 | 74 | −245.82374 | −1.095 | 0.0011 |
| Our DFT code | r2scan+rvv10 (spin) | 500 | Yb2Os3S8O24 | 13.825 | 74 | −245.82446 | −1.042 | 0.0018 |
